# A search for the easiest hydrolysis for F1-1: AlAg10B5Se6S8

Its self-consistent runs, the preliminary ones and those for corrections included. Energies and band edges depend on the cutoff and k-points, and different programs and functionals share no zero
| Program | Functional | Cutoff (eV) | Cell | Å³/atom | k-points | Energy (eV) | Pressure (GPa) | Largest force (eV/Å) |
| --- | --- | --- | --- | --- | --- | --- | --- | --- |
| VASP | r2scan+rvv10 (spin) | 500 | Ag8Se4 | 20.184 | 10 | −208.00235 |  | 0.0681 |
| VASP | r2scan+rvv10 | 600 | Ag8Se4 | 19.681 | 12 | −208.23296 | 0.037 | 0.0096 |
| VASP | r2scan+rvv10 (spin) | 500 | Ag8Se4 | 19.681 | 24 | −208.08990 |  | 0.0085 |
| VASP | r2scan+rvv10 | 500 | Ag8Se4 | 19.681 | 24 | −208.08989 |  | 0.0120 |
| VASP | r2scan+rvv10 | 600 | Ag8Se4 | 19.681 | 48 | −208.24038 | 0.020 | 0.0089 |
| VASP | r2scan+rvv10 (spin) | 500 | B16S24 | 23.506 | 5 | −323.49082 |  | 0.0999 |
| VASP | r2scan+rvv10 | 600 | B16S24 | 19.635 | 4 | −324.35520 | 0.008 | 0.0024 |
| VASP | r2scan+rvv10 | 600 | B16S24 | 19.640 | 4 | −324.35700 | 0.004 | 0.0013 |
| VASP | r2scan+rvv10 | 600 | B16S24 | 19.640 | 12 | −324.35863 | 0.064 | 0.0032 |
| VASP | r2scan+rvv10 (spin) | 500 | Al2Ag2S4 | 21.269 | 8 | −89.36711 |  | 0.0320 |
| VASP | r2scan+rvv10 | 600 | Al2Ag2S4 | 20.979 | 5 | −89.34473 | −0.000 | 0.0049 |
| VASP | r2scan+rvv10 | 600 | Al2Ag2S4 | 20.979 | 20 | −89.42156 | −0.012 | 0.0684 |
| VASP | r2scan+rvv10 (spin) | 500 | Al2Ag2Se4 | 24.587 | 6 | −113.18006 |  | 0.0151 |
| VASP | r2scan+rvv10 | 600 | Al2Ag2Se4 | 24.345 | 5 | −113.10797 | −0.010 | 0.0080 |
| VASP | r2scan+rvv10 | 600 | Al2Ag2Se4 | 24.345 | 18 | −113.23320 | −0.107 | 0.0951 |
| VASP | r2scan+rvv10 | 600 | O1H2 | 650.000 | 1 | −15.06425 | −0.002 | 0.0013 |
| VASP | r2scan+rvv10 | 600 | O1H2 | 650.000 | 1 | −15.06426 | −0.002 | 0.0012 |
| VASP | r2scan+rvv10 | 600 | S1H2 | 650.000 | 1 | −14.82476 | −0.001 | 0.0001 |
| VASP | r2scan+rvv10 (spin) | 500 | Ag4Se8 | 23.094 | 4 | −189.14638 |  | 0.0921 |
| VASP | r2scan+rvv10 | 600 | Ag4Se8 | 22.691 | 6 | −189.28169 | 0.010 | 0.0085 |
| VASP | r2scan+rvv10 (spin) | 500 | Ag4Se8 | 22.691 | 11 | −189.36028 |  | 0.0397 |
| VASP | r2scan+rvv10 | 500 | Ag4Se8 | 22.691 | 11 | −189.36028 |  | 0.0387 |
| VASP | r2scan+rvv10 | 600 | Ag4Se8 | 22.691 | 22 | −189.40894 | −0.040 | 0.0015 |
| VASP | r2scan+rvv10 (spin) | 500 | Al2B2O6 | 7.938 | 13 | −92.71941 |  | 0.0480 |
| VASP | r2scan+rvv10 | 600 | Al2B2O6 | 7.857 | 10 | −92.73352 | −0.085 | 0.0021 |
| VASP | r2scan+rvv10 | 600 | Al2B2O6 | 7.857 | 32 | −92.73327 | −0.084 | 0.0017 |
| VASP | r2scan+rvv10 (spin) | 500 | B4S4H4 | 12.708 | 15 | −79.16487 |  | 0.0731 |
| VASP | r2scan+rvv10 | 600 | B4S4H4 | 11.640 | 10 | −79.25812 | 0.128 | 0.0100 |
| VASP | r2scan+rvv10 | 600 | B4S4H4 | 11.607 | 10 | −79.27080 | 0.089 | 0.0118 |
| VASP | r2scan+rvv10 | 600 | B4S4H4 | 11.607 | 36 | −79.27049 | 0.107 | 0.0095 |
| VASP | r2scan+rvv10 (spin) | 500 | B16S24 | 25.291 | 4 | −323.02641 |  | 0.0743 |
| VASP | r2scan+rvv10 | 600 | B16S24 | 19.626 | 4 | −324.35446 | −0.002 | 0.0206 |
| VASP | r2scan+rvv10 | 600 | B16S24 | 19.644 | 4 | −324.35687 | 0.009 | 0.0030 |
| VASP | r2scan+rvv10 | 600 | B16S24 | 19.644 | 12 | −324.35852 | 0.065 | 0.0037 |
